# Thermal conductivity of the lattice: Zn4HI7, polymorph S3

The nominal charges in Zn4HI7 are Zn +2, H -1 and I -1.

Thermal conductivity of the lattice of polymorph S3, from three-phonon and isotope scattering in the learned potential (phono3py, relaxation times, with the terms between branches)
| T (K) | Mean over directions (W/(m K)) | Share from coherence between branches |
| --- | --- | --- |
| 100 | 2.47 | 3% |
| 200 | 1.30 | 10% |
| 300 | 0.929 | 16% |
| 600 | 0.571 | 32% |
| 900 | 0.452 | 42% |

At 300 K, in W/(m K)
| Mean | Error bar | Along a | Along b | Along c | Mean with 30 nm grains |
| --- | --- | --- | --- | --- | --- |
| 0.9 | ±0.4 | 0.412 | 1.08 | 1.37 | 0.649 |

Sources of the error bar of S3, added in quadrature
| Source | Arithmetic | Change (W/(m K)) |
| --- | --- | --- |
| Mesh, carried on to an endless one | (0.929 − 0.776)/(∛(264/108) − 1) | 0.441 |
| Range of the constants | 0.725 − 0.776 | −0.051 |

Diffusivity κ/C and effusivity √(κC) of S3, from the mean conductivity and the harmonic heat capacity
| T (K) | κ (W/(m K)) | C (MJ/(m³ K)) | Diffusivity (mm²/s) | Effusivity (W √s/(m² K)) |
| --- | --- | --- | --- | --- |
| 100 | 2.47 | 0.933 | 2.65 | 1520 |
| 300 | 0.929 | 1.15 | 0.809 | 1030 |
| 600 | 0.571 | 1.20 | 0.475 | 830 |

The modes of S3 at 300 K, with medians weighted by the heat carried as particles
| Median frequency (THz) | Speed (km/s) | Lifetime (ps) | Mean free path (nm) |
| --- | --- | --- | --- |
| 0.8 | 1.07 | 13 | 15 |

Anharmonicity of S3
| T (K) | Width ÷ frequency, capped at 100%, mean by heat capacity | Heat capacity in overdamped modes | Anharmonic share of the rms force |
| --- | --- | --- | --- |
| 100 | 0.5% | 0.0% | 30% |
| 300 | 1.5% | 0.0% | 35% |
| 600 | 2.9% | 0.0% | 41% |

Limits and warnings
The bar is the mean's alone, and covers the mesh and the range of the third-order constants, but those constants weren't tested against DFT for S3. It doesn't cover the harmonic supercell's size, four-phonon scattering, the shift of frequencies with temperature or defects, which may matter more.
In S3 a coarser mesh changes the value at 300 K by −16%, so it isn't converged to better than that.
With the force constants interpolated between the supercell's own wave vectors, S3 has imaginary modes down to 0.12i THz, which are left out of any sum that meets them. At q = (−1/4, 0, 0) in the conventional cell's reciprocal axes, interpolation gives 0.12i THz, and a supercell that holds that wave vector gives 0.14 THz. So that mode is an artefact of the interpolation.
In S3 41% of the rms force at 600 K isn't harmonic, so its values at that temperature and above are rough.
No separate long-range electric term is added to the phonons, so the splitting of longitudinal from transverse optical modes is missing at Γ and rough near it.
The values are for a perfect crystal, and assume that the phase survives at each temperature.

Wall time and hardware
The test of anharmonicity, the third-order constants and phono3py's three runs, in the learned potential, for S3 (24 atoms in the cell): 364 s on one H100 and 20 CPU cores, both shared with up to five other calculations.


